# More states and competing phases in DFT: Ga2Sb5F21

DFT here is VASP in r²SCAN+rVV10.

S9, as DFT relaxed it:
P1; a 4.856, b 7.221, c 11.924, α 98.5, β 94.3, γ 95.0
Ga 0.379 0.595 0.428
Ga 0.226 0.828 0.254
Sb 0.351 0.965 0.959
Sb 0.862 0.474 0.997
Sb 0.925 0.917 0.638
Sb 0.440 0.413 0.697
Sb 0.767 0.221 0.321
F 0.101 0.992 0.810
F 0.324 0.627 0.792
F 0.538 0.333 0.858
F 0.020 0.799 0.972
F 0.928 0.974 0.241
F 0.504 0.668 0.290
F 0.090 0.742 0.388
F 0.679 0.295 0.082
F 0.067 0.290 0.702
F 0.396 0.934 0.139
F 0.145 0.167 0.020
F 0.553 0.622 0.024
F 0.670 0.446 0.453
F 0.225 0.551 0.563
F 0.596 0.807 0.509
F 0.924 0.142 0.457
F 0.184 0.375 0.339
F 0.430 0.034 0.356
F 0.795 0.688 0.697
F 0.025 0.617 0.161
F 0.612 0.033 0.698
Ga has 6 F at 1.87–1.94 Å; Sb has 4 or 5 F at 1.92–2.26 Å.

The relaxation of S9 on the coarser k-mesh, printed by the script:
step   energy/eV  volume/Å³  force/(eV/Å)  pressure/GPa  cycles
   1  -279.94921    421.059        0.7675         1.973      21
   2  -279.95933    412.688         0.784         2.418      13
   3  -280.05198    412.817        0.1263         0.079      11
   4  -280.05629     413.52        0.0605        -0.093      12
   5  -280.06155    412.029         0.029        -0.028      13
   6  -280.06285    410.322        0.0355         0.032      12

VASP's OSZICAR for S9, on the final 5×3×2 k-mesh:
       N       E                     dE             d eps       ncg     rms          rms(c)
DAV:   1    -0.280111977170E+03   -0.28011E+03   -0.54693E+00  9550   0.310E+01    0.263E+00
DAV:   2    -0.280052941021E+03    0.59036E-01   -0.81162E-01  9940   0.138E+01    0.124E+00
DAV:   3    -0.280063023876E+03   -0.10083E-01   -0.23146E-01 10080   0.558E+00    0.103E+00
DAV:   4    -0.280066353327E+03   -0.33295E-02   -0.44423E-02 10230   0.172E+00    0.116E+00
DAV:   5    -0.280067394374E+03   -0.10410E-02   -0.12020E-02 10150   0.632E-01    0.169E+00
DAV:   6    -0.280067999677E+03   -0.60530E-03   -0.13683E-02 10020   0.130E+00    0.819E-01
DAV:   7    -0.280068172638E+03   -0.17296E-03   -0.58238E-03 10240   0.557E-01    0.770E-01
DAV:   8    -0.280068268850E+03   -0.96212E-04   -0.26550E-03  9920   0.252E-01    0.811E-01
DAV:   9    -0.280068256036E+03    0.12814E-04   -0.14436E-03  8890   0.172E-01    0.744E-01
DAV:  10    -0.280067916437E+03    0.33960E-03   -0.11467E-03  9200   0.198E-01    0.505E-01
DAV:  11    -0.280067385371E+03    0.53107E-03   -0.88920E-04  8740   0.193E-01    0.189E-01
DAV:  12    -0.280067382032E+03    0.33388E-05   -0.51290E-04  8940   0.105E-01    0.229E-01
DAV:  13    -0.280067362482E+03    0.19550E-04   -0.26306E-04  7030   0.648E-02    0.255E-01
DAV:  14    -0.280067368360E+03   -0.58773E-05   -0.14379E-04  6790   0.612E-02    0.284E-01
DAV:  15    -0.280067363919E+03    0.44408E-05   -0.73039E-05  5860   0.425E-02
   1 F= -.28006736E+03 E0= -.28006736E+03  d E =-.703278E-29

S11, as DFT relaxed it:
P1; a 4.646, b 7.654, c 11.756, α 86.0, β 79.7, γ 85.7
Ga 0.515 0.381 0.481
Ga 0.207 0.525 0.292
Sb 0.073 0.123 0.727
Sb 0.908 0.987 0.365
Sb 0.125 0.282 0.016
Sb 0.704 0.661 0.726
Sb 0.631 0.788 0.044
F 0.793 0.569 0.977
F 0.206 0.071 0.113
F 0.688 0.154 0.503
F 0.241 0.727 0.035
F 0.385 0.555 0.824
F 0.087 0.412 0.173
F 0.643 0.853 0.867
F 0.168 0.303 0.573
F 0.464 0.178 0.740
F 0.607 0.490 0.606
F 0.407 0.826 0.673
F 0.543 0.603 0.196
F 0.922 0.346 0.792
F 0.060 0.064 0.904
F 0.716 0.243 0.071
F 0.331 0.592 0.428
F 0.513 0.934 0.352
F 0.909 0.833 0.500
F 0.869 0.445 0.389
F 0.016 0.750 0.274
F 0.407 0.308 0.340
Ga has 6 F at 1.87–1.95 Å; Sb has 4 F at 1.90–2.27 Å.

The relaxation of S11 on the coarser k-mesh, printed by the script:
step   energy/eV  volume/Å³  force/(eV/Å)  pressure/GPa  cycles
   1  -279.89673    416.025        0.7489         2.006      20
   2  -279.90628    407.758        0.7576         2.551      12
   3  -279.98955    409.115        0.1325        -0.114      13
   4  -279.98847    410.804        0.1075         -0.22      12
   5  -279.99883     409.57        0.0465         0.119      10
   6  -279.99807    409.997        0.0647        -0.032      13
   7  -280.00169    409.496        0.0194        -0.047      13

VASP's OSZICAR for S11, on the final 5×3×2 k-mesh:
       N       E                     dE             d eps       ncg     rms          rms(c)
DAV:   1    -0.280055259358E+03   -0.28006E+03   -0.55443E+00  9650   0.314E+01    0.272E+00
DAV:   2    -0.279986167653E+03    0.69092E-01   -0.81548E-01  9840   0.143E+01    0.123E+00
DAV:   3    -0.279996875345E+03   -0.10708E-01   -0.23929E-01  9960   0.567E+00    0.104E+00
DAV:   4    -0.280000955061E+03   -0.40797E-02   -0.48466E-02 10210   0.175E+00    0.118E+00
DAV:   5    -0.280002014061E+03   -0.10590E-02   -0.12557E-02 10090   0.771E-01    0.171E+00
DAV:   6    -0.280002904103E+03   -0.89004E-03   -0.16095E-02  9890   0.152E+00    0.842E-01
DAV:   7    -0.280003045151E+03   -0.14105E-03   -0.66628E-03 10140   0.571E-01    0.769E-01
DAV:   8    -0.280003117878E+03   -0.72728E-04   -0.30373E-03  9880   0.319E-01    0.772E-01
DAV:   9    -0.280003082546E+03    0.35332E-04   -0.15313E-03  8800   0.202E-01    0.733E-01
DAV:  10    -0.280002685893E+03    0.39665E-03   -0.11830E-03  8830   0.253E-01    0.462E-01
DAV:  11    -0.280002065232E+03    0.62066E-03   -0.10564E-03  9120   0.340E-01    0.147E-01
DAV:  12    -0.280002208135E+03   -0.14290E-03   -0.63729E-04  9280   0.131E-01    0.257E-01
DAV:  13    -0.280002183885E+03    0.24249E-04   -0.27509E-04  7840   0.649E-02    0.287E-01
DAV:  14    -0.280002068046E+03    0.11584E-03   -0.17149E-04  7090   0.797E-02    0.237E-01
DAV:  15    -0.280001808204E+03    0.25984E-03   -0.16902E-04  6830   0.861E-02    0.111E-01
DAV:  16    -0.280001588170E+03    0.22003E-03   -0.12458E-04  6530   0.787E-02    0.735E-03
DAV:  17    -0.280001576380E+03    0.11790E-04   -0.69491E-05  6170   0.411E-02    0.211E-02
DAV:  18    -0.280001567241E+03    0.91385E-05   -0.35696E-05  5530   0.415E-02    0.301E-02
DAV:  19    -0.280001518966E+03    0.48275E-04   -0.23820E-05  5290   0.321E-02    0.153E-02
DAV:  20    -0.280001510955E+03    0.80108E-05   -0.13219E-05  5080   0.330E-02
   1 F= -.28000151E+03 E0= -.28000151E+03  d E =-.677440E-20

S12, as DFT relaxed it:
P1; a 4.626, b 8.584, c 21.042, α 86.4, β 87.1, γ 74.7
Ga 0.562 0.377 0.773
Ga 0.957 0.524 0.885
Ga 0.439 0.416 0.273
Ga 0.832 0.571 0.380
Sb 0.220 0.124 0.662
Sb 0.862 0.947 0.832
Sb 0.309 0.391 0.513
Sb 0.940 0.666 0.664
Sb 0.305 0.886 0.496
Sb 0.246 0.115 0.159
Sb 0.733 0.996 0.328
Sb 0.561 0.297 0.007
Sb 0.863 0.637 0.150
Sb 0.422 0.825 0.000
F 0.323 0.583 0.556
F 0.149 0.967 0.893
F 0.833 0.205 0.816
F 0.621 0.981 0.959
F 0.279 0.545 0.721
F 0.205 0.508 0.952
F 0.678 0.810 0.540
F 0.440 0.207 0.736
F 0.377 0.303 0.619
F 0.770 0.771 0.740
F 0.205 0.809 0.646
F 0.647 0.691 0.922
F 0.904 0.418 0.550
F 0.196 0.083 0.563
F 0.793 0.359 0.926
F 0.837 0.397 0.708
F 0.625 0.990 0.649
F 0.176 0.942 0.767
F 0.259 0.377 0.837
F 0.093 0.699 0.845
F 0.690 0.529 0.818
F 0.592 0.493 0.043
F 0.027 0.002 0.389
F 0.715 0.247 0.318
F 0.483 0.047 0.451
F 0.102 0.443 0.113
F 0.103 0.575 0.448
F 0.814 0.729 0.039
F 0.312 0.245 0.237
F 0.562 0.210 0.120
F 0.132 0.574 0.229
F 0.186 0.743 0.126
F 0.544 0.746 0.421
F 0.979 0.194 0.029
F 0.430 0.971 0.079
F 0.703 0.418 0.429
F 0.707 0.420 0.206
F 0.575 0.954 0.199
F 0.051 0.985 0.263
F 0.154 0.416 0.341
F 0.961 0.741 0.337
F 0.572 0.577 0.312
Ga has 6 F at 1.81–1.98 Å; Sb has 3 or 4 F at 1.92–2.33 Å.

The relaxation of S12 on the coarser k-mesh, printed by the script:
step   energy/eV  volume/Å³  force/(eV/Å)  pressure/GPa  cycles
   1  -559.91349    817.694        0.7594         2.014      29
   2  -559.92965    801.444        0.7758         2.542      14
   3  -560.11414    800.504        0.1338          0.03      15
   4  -560.12349     807.22        0.0839         -0.27      17
   5  -560.13499    803.835        0.0259          0.01      16

VASP's OSZICAR for S12, on the final 5×3×1 k-mesh:
       N       E                     dE             d eps       ncg     rms          rms(c)
DAV:   1    -0.560376660437E+03   -0.56038E+03   -0.11543E+01  9525   0.350E+01    0.438E+00
DAV:   2    -0.560105865459E+03    0.27079E+00   -0.23601E+00  9210   0.193E+01    0.161E+00
DAV:   3    -0.560123376254E+03   -0.17511E-01   -0.55139E-01  9960   0.684E+00    0.140E+00
DAV:   4    -0.560132378771E+03   -0.90025E-02   -0.96641E-02  9960   0.183E+00    0.159E+00
DAV:   5    -0.560134864388E+03   -0.24856E-02   -0.28187E-02  9990   0.724E-01    0.216E+00
DAV:   6    -0.560136709931E+03   -0.18455E-02   -0.25087E-02  9720   0.163E+00    0.155E+00
DAV:   7    -0.560137850405E+03   -0.11405E-02   -0.16383E-02 10050   0.650E-01    0.125E+00
DAV:   8    -0.560137842787E+03    0.76181E-05   -0.68112E-03  9810   0.446E-01    0.119E+00
DAV:   9    -0.560137819283E+03    0.23504E-04   -0.36337E-03  8985   0.261E-01    0.114E+00
DAV:  10    -0.560137872354E+03   -0.53071E-04   -0.22469E-03  8805   0.174E-01    0.107E+00
DAV:  11    -0.560137237517E+03    0.63484E-03   -0.18559E-03  7920   0.191E-01    0.710E-01
DAV:  12    -0.560136732761E+03    0.50476E-03   -0.13647E-03  7890   0.212E-01    0.510E-01
DAV:  13    -0.560136438370E+03    0.29439E-03   -0.89749E-04  8295   0.115E-01    0.423E-01
DAV:  14    -0.560136267169E+03    0.17120E-03   -0.56521E-04  7770   0.887E-02    0.375E-01
DAV:  15    -0.560136171323E+03    0.95846E-04   -0.32178E-04  7500   0.646E-02    0.368E-01
DAV:  16    -0.560136234998E+03   -0.63675E-04   -0.14521E-04  5790   0.548E-02    0.424E-01
DAV:  17    -0.560135956016E+03    0.27898E-03   -0.12266E-04  5535   0.774E-02    0.327E-01
DAV:  18    -0.560135417500E+03    0.53852E-03   -0.14338E-04  5475   0.761E-02    0.111E-01
DAV:  19    -0.560135367697E+03    0.49803E-04   -0.81687E-05  5340   0.679E-02    0.106E-01
DAV:  20    -0.560135334258E+03    0.33439E-04   -0.52627E-05  5295   0.373E-02    0.109E-01
DAV:  21    -0.560135331969E+03    0.22893E-05   -0.27808E-05  4770   0.488E-02
   1 F= -.56013533E+03 E0= -.56013533E+03  d E =-.278357E-15

S13, as DFT relaxed it:
P1; a 4.717, b 7.332, c 11.988, α 90.8, β 95.6, γ 90.8
Ga 0.488 0.587 0.475
Ga 0.821 0.449 0.296
Sb 0.716 0.810 0.725
Sb 0.086 0.987 0.374
Sb 0.865 0.695 0.025
Sb 0.238 0.306 0.734
Sb 0.365 0.198 0.057
F 0.235 0.434 0.001
F 0.797 0.904 0.120
F 0.345 0.827 0.493
F 0.748 0.257 0.024
F 0.529 0.460 0.814
F 0.992 0.580 0.185
F 0.299 0.143 0.883
F 0.814 0.675 0.565
F 0.028 0.966 0.692
F 0.361 0.490 0.604
F 0.547 0.157 0.691
F 0.504 0.384 0.197
F 0.013 0.644 0.784
F 0.784 0.903 0.893
F 0.250 0.790 0.028
F 0.655 0.368 0.427
F 0.148 0.165 0.491
F 0.447 0.033 0.317
F 0.141 0.527 0.392
F 0.986 0.223 0.270
F 0.632 0.666 0.338
Ga has 6 F at 1.86–1.93 Å; Sb has 4 F at 1.91–2.25 Å.

The relaxation of S13 on the coarser k-mesh, printed by the script:
step   energy/eV  volume/Å³  force/(eV/Å)  pressure/GPa  cycles
   1  -279.89745      419.4         0.748         1.997      19
   2  -279.90672    411.067        0.7519         2.457      13
   3  -279.99608    412.631        0.0784         -0.05      15
   4  -279.99699    412.877        0.0739         -0.08      12
   5  -280.00434    412.529        0.0223        -0.008      12

VASP's OSZICAR for S13, on the final 5×3×2 k-mesh:
       N       E                     dE             d eps       ncg     rms          rms(c)
DAV:   1    -0.280057620291E+03   -0.28006E+03   -0.53560E+00  9660   0.324E+01    0.274E+00
DAV:   2    -0.279991251064E+03    0.66369E-01   -0.87376E-01  9860   0.150E+01    0.123E+00
DAV:   3    -0.280001120293E+03   -0.98692E-02   -0.23019E-01 10070   0.587E+00    0.105E+00
DAV:   4    -0.280006075121E+03   -0.49548E-02   -0.54578E-02 10030   0.181E+00    0.117E+00
DAV:   5    -0.280007426498E+03   -0.13514E-02   -0.14373E-02 10160   0.871E-01    0.171E+00
DAV:   6    -0.280008731785E+03   -0.13053E-02   -0.18871E-02  9780   0.190E+00    0.894E-01
DAV:   7    -0.280008922925E+03   -0.19114E-03   -0.69953E-03 10200   0.613E-01    0.874E-01
DAV:   8    -0.280008996510E+03   -0.73585E-04   -0.29799E-03  9220   0.311E-01    0.874E-01
DAV:   9    -0.280009136136E+03   -0.13963E-03   -0.14117E-03  8950   0.173E-01    0.984E-01
DAV:  10    -0.280008788431E+03    0.34770E-03   -0.10300E-03  8100   0.325E-01    0.828E-01
DAV:  11    -0.280008622928E+03    0.16550E-03   -0.62211E-04  8530   0.185E-01    0.746E-01
DAV:  12    -0.280008547078E+03    0.75849E-04   -0.35973E-04  8350   0.926E-02    0.730E-01
DAV:  13    -0.280008462089E+03    0.84989E-04   -0.19791E-04  7160   0.804E-02    0.691E-01
DAV:  14    -0.280008322151E+03    0.13994E-03   -0.13986E-04  6370   0.782E-02    0.607E-01
DAV:  15    -0.280008093820E+03    0.22833E-03   -0.13526E-04  6350   0.842E-02    0.467E-01
DAV:  16    -0.280007947692E+03    0.14613E-03   -0.10865E-04  6240   0.779E-02    0.392E-01
DAV:  17    -0.280007698384E+03    0.24931E-03   -0.11769E-04  5970   0.863E-02    0.257E-01
DAV:  18    -0.280007515816E+03    0.18257E-03   -0.10042E-04  6170   0.783E-02    0.166E-01
DAV:  19    -0.280007422629E+03    0.93187E-04   -0.68169E-05  5950   0.591E-02    0.130E-01
DAV:  20    -0.280007317180E+03    0.10545E-03   -0.50897E-05  5870   0.509E-02    0.843E-02
DAV:  21    -0.280007276333E+03    0.40846E-04   -0.27847E-05  5220   0.443E-02    0.706E-02
DAV:  22    -0.280007223945E+03    0.52388E-04   -0.19972E-05  5110   0.434E-02    0.518E-02
DAV:  23    -0.280007189488E+03    0.34457E-04   -0.13456E-05  5050   0.382E-02    0.392E-02
DAV:  24    -0.280007157009E+03    0.32479E-04   -0.99188E-06  4950   0.383E-02    0.270E-02
DAV:  25    -0.280007126024E+03    0.30985E-04   -0.80495E-06  4900   0.350E-02    0.130E-02
DAV:  26    -0.280007107360E+03    0.18664E-04   -0.46340E-06  4510   0.360E-02    0.313E-03
DAV:  27    -0.280007106233E+03    0.11270E-05   -0.39703E-06  4480   0.316E-02
   1 F= -.28000711E+03 E0= -.28000711E+03  d E =-.170480E-29

S14, as DFT relaxed it:
P1; a 4.653, b 13.528, c 14.329, α 111.5, β 96.9, γ 96.1
Ga 0.496 0.457 0.945
Ga 0.167 0.625 0.928
Ga 0.953 0.955 0.448
Ga 0.618 0.121 0.420
Sb 0.039 0.205 0.938
Sb 0.116 0.819 0.194
Sb 0.708 0.609 0.672
Sb 0.928 0.474 0.207
Sb 0.583 0.880 0.934
Sb 0.518 0.703 0.446
Sb 0.568 0.260 0.684
Sb 0.293 0.139 0.161
Sb 0.304 0.946 0.710
Sb 0.077 0.375 0.429
F 0.090 0.298 0.285
F 0.968 0.511 0.606
F 0.585 0.331 0.847
F 0.160 0.858 0.899
F 0.609 0.372 0.206
F 0.969 0.638 0.812
F 0.039 0.497 0.374
F 0.159 0.371 0.952
F 0.460 0.221 0.975
F 0.695 0.446 0.062
F 0.685 0.582 0.265
F 0.497 0.714 0.921
F 0.022 0.283 0.082
F 0.068 0.085 0.996
F 0.672 0.408 0.702
F 0.383 0.587 0.029
F 0.114 0.674 0.186
F 0.692 0.798 0.161
F 0.834 0.540 0.936
F 0.076 0.747 0.031
F 0.287 0.495 0.843
F 0.896 0.091 0.170
F 0.534 0.999 0.872
F 0.041 0.833 0.346
F 0.654 0.358 0.402
F 0.997 0.719 0.670
F 0.396 0.128 0.305
F 0.595 0.802 0.790
F 0.620 0.869 0.454
F 0.941 0.727 0.476
F 0.183 0.954 0.564
F 0.274 0.100 0.761
F 0.949 0.207 0.414
F 0.500 0.785 0.588
F 0.563 0.586 0.508
F 0.327 0.985 0.108
F 0.829 0.086 0.526
F 0.699 0.992 0.697
F 0.160 0.279 0.673
F 0.283 0.037 0.431
F 0.520 0.240 0.525
F 0.738 0.989 0.341
Ga has 6 F at 1.86–1.95 Å; Sb has 4 F at 1.90–2.28 Å.

The relaxation of S14 on the coarser k-mesh, printed by the script:
step   energy/eV  volume/Å³  force/(eV/Å)  pressure/GPa  cycles
   1  -559.79335    832.556        0.7601         1.991      31
   2  -559.81161    816.011        0.7651         2.376      17
   3  -559.97756    819.065        0.1029        -0.093      14
   4  -559.98327    823.029        0.1207        -0.224      18
   5   -559.9951    821.961        0.0472          0.02      16
   6  -559.99352    821.956        0.0483         -0.03      16
   7  -559.99672    822.206        0.0154        -0.072      16

VASP's OSZICAR for S14, on the final 5×2×2 k-mesh:
       N       E                     dE             d eps       ncg     rms          rms(c)
DAV:   1    -0.560271240857E+03   -0.56027E+03   -0.11573E+01 14565   0.369E+01    0.455E+00
DAV:   2    -0.559966142086E+03    0.30510E+00   -0.23666E+00 13935   0.202E+01    0.161E+00
DAV:   3    -0.559980168973E+03   -0.14027E-01   -0.56436E-01 14940   0.716E+00    0.145E+00
DAV:   4    -0.559989724088E+03   -0.95551E-02   -0.10682E-01 14940   0.194E+00    0.158E+00
DAV:   5    -0.559992786582E+03   -0.30625E-02   -0.31699E-02 14970   0.696E-01    0.203E+00
DAV:   6    -0.559994078869E+03   -0.12923E-02   -0.20774E-02 14250   0.130E+00    0.198E+00
DAV:   7    -0.559995893202E+03   -0.18143E-02   -0.13472E-02 15120   0.865E-01    0.184E+00
DAV:   8    -0.559995891267E+03    0.19350E-05   -0.57997E-03 14805   0.439E-01    0.187E+00
DAV:   9    -0.559996092281E+03   -0.20101E-03   -0.29290E-03 13200   0.188E-01    0.188E+00
DAV:  10    -0.559996247797E+03   -0.15552E-03   -0.15336E-03 12210   0.120E-01    0.195E+00
DAV:  11    -0.559996270444E+03   -0.22647E-04   -0.79697E-04 11880   0.105E-01    0.210E+00
DAV:  12    -0.559995924121E+03    0.34632E-03   -0.99670E-04 11160   0.210E-01    0.157E+00
DAV:  13    -0.559995854161E+03    0.69960E-04   -0.53526E-04 11160   0.106E-01    0.153E+00
DAV:  14    -0.559995661039E+03    0.19312E-03   -0.35186E-04  9450   0.865E-02    0.143E+00
DAV:  15    -0.559995016410E+03    0.64463E-03   -0.45148E-04 11295   0.170E-01    0.106E+00
DAV:  16    -0.559994266526E+03    0.74988E-03   -0.61977E-04 12165   0.176E-01    0.732E-01
DAV:  17    -0.559993769260E+03    0.49727E-03   -0.47959E-04 12090   0.130E-01    0.545E-01
DAV:  18    -0.559993394389E+03    0.37487E-03   -0.35198E-04  9930   0.946E-02    0.439E-01
DAV:  19    -0.559992928396E+03    0.46599E-03   -0.26220E-04  9045   0.991E-02    0.289E-01
DAV:  20    -0.559992459395E+03    0.46900E-03   -0.26721E-04  9240   0.100E-01    0.164E-01
DAV:  21    -0.559992222832E+03    0.23656E-03   -0.20666E-04  9255   0.741E-02    0.104E-01
DAV:  22    -0.559992238525E+03   -0.15693E-04   -0.11307E-04  8340   0.526E-02
   1 F= -.55999224E+03 E0= -.55999224E+03  d E =-.105330E-11

S15, as DFT relaxed it:
P1; a 4.655, b 8.487, c 20.886, α 86.3, β 89.0, γ 79.8
Ga 0.903 0.577 0.223
Ga 0.470 0.416 0.116
Ga 0.891 0.568 0.723
Ga 0.444 0.424 0.610
Sb 0.383 0.866 0.337
Sb 0.765 0.989 0.170
Sb 0.850 0.690 0.502
Sb 0.473 0.361 0.347
Sb 0.168 0.146 0.492
Sb 0.392 0.840 0.843
Sb 0.900 0.007 0.681
Sb 0.883 0.655 0.999
Sb 0.487 0.336 0.846
Sb 0.206 0.135 0.997
F 0.035 0.532 0.447
F 0.036 0.001 0.098
F 0.020 0.750 0.173
F 0.541 0.984 0.028
F 0.533 0.562 0.379
F 0.740 0.427 0.050
F 0.431 0.291 0.454
F 0.632 0.745 0.261
F 0.742 0.818 0.388
F 0.728 0.417 0.266
F 0.869 0.272 0.376
F 0.308 0.255 0.077
F 0.155 0.817 0.475
F 0.314 0.053 0.400
F 0.200 0.578 0.067
F 0.161 0.581 0.287
F 0.562 0.034 0.291
F 0.075 0.015 0.226
F 0.627 0.577 0.155
F 0.718 0.246 0.161
F 0.180 0.422 0.181
F 0.051 0.484 0.948
F 0.009 0.981 0.592
F 0.025 0.751 0.684
F 0.527 0.011 0.519
F 0.548 0.535 0.879
F 0.696 0.448 0.543
F 0.493 0.262 0.958
F 0.616 0.719 0.767
F 0.761 0.788 0.889
F 0.711 0.397 0.762
F 0.889 0.241 0.868
F 0.253 0.273 0.573
F 0.201 0.768 0.967
F 0.346 0.025 0.908
F 0.164 0.599 0.570
F 0.142 0.552 0.791
F 0.558 0.012 0.795
F 0.520 0.963 0.663
F 0.624 0.573 0.655
F 0.705 0.246 0.648
F 0.175 0.420 0.680
Ga has 6 F at 1.83–1.95 Å; Sb has 3 or 4 F at 1.90–2.28 Å.

The relaxation of S15 on the coarser k-mesh, printed by the script:
step   energy/eV  volume/Å³  force/(eV/Å)  pressure/GPa  cycles
   1  -559.83879    823.317        0.7737         2.018      27
   2  -559.84764    806.955        0.8031         2.598      13
   3  -560.04098    809.891        0.1385         0.076      15
   4  -560.03979    817.106        0.1213        -0.223      14
   5  -560.05749    813.931        0.0499        -0.124      16
   6   -560.0566    810.983        0.1052        -0.081      15
   7  -560.06415    810.515        0.0325         0.008      15

VASP's OSZICAR for S15, on the final 5×3×1 k-mesh:
       N       E                     dE             d eps       ncg     rms          rms(c)
DAV:   1    -0.560218549272E+03   -0.56022E+03   -0.11368E+01  9525   0.339E+01    0.384E+00
DAV:   2    -0.560045756490E+03    0.17279E+00   -0.17062E+00  9375   0.163E+01    0.158E+00
DAV:   3    -0.560053398742E+03   -0.76423E-02   -0.42838E-01  9960   0.647E+00    0.135E+00
DAV:   4    -0.560061725891E+03   -0.83271E-02   -0.88964E-02  9960   0.172E+00    0.150E+00
DAV:   5    -0.560064395464E+03   -0.26696E-02   -0.27867E-02 10080   0.692E-01    0.201E+00
DAV:   6    -0.560065881842E+03   -0.14864E-02   -0.21608E-02  9810   0.147E+00    0.162E+00
DAV:   7    -0.560066792293E+03   -0.91045E-03   -0.12961E-02 10020   0.546E-01    0.140E+00
DAV:   8    -0.560066892295E+03   -0.10000E-03   -0.56296E-03  9810   0.381E-01    0.140E+00
DAV:   9    -0.560066979549E+03   -0.87254E-04   -0.31494E-03  8550   0.215E-01    0.138E+00
DAV:  10    -0.560067090527E+03   -0.11098E-03   -0.18568E-03  8265   0.141E-01    0.139E+00
DAV:  11    -0.560066947932E+03    0.14260E-03   -0.13014E-03  7980   0.125E-01    0.123E+00
DAV:  12    -0.560066197240E+03    0.75069E-03   -0.12887E-03  8280   0.220E-01    0.750E-01
DAV:  13    -0.560066012261E+03    0.18498E-03   -0.83138E-04  8175   0.105E-01    0.687E-01
DAV:  14    -0.560065765568E+03    0.24669E-03   -0.54863E-04  7695   0.784E-02    0.606E-01
DAV:  15    -0.560065694410E+03    0.71158E-04   -0.31088E-04  7170   0.672E-02    0.595E-01
DAV:  16    -0.560065331794E+03    0.36262E-03   -0.23977E-04  5655   0.874E-02    0.457E-01
DAV:  17    -0.560064444290E+03    0.88750E-03   -0.46616E-04  7230   0.124E-01    0.112E-01
DAV:  18    -0.560064034872E+03    0.40942E-03   -0.29999E-04  6735   0.858E-02    0.203E-02
DAV:  19    -0.560064045758E+03   -0.10885E-04   -0.14294E-04  5640   0.557E-02
   1 F= -.56006405E+03 E0= -.56006405E+03  d E =-.776965E-30

S16, as DFT relaxed it:
P1; a 4.745, b 7.352, c 11.998, α 85.9, β 83.7, γ 89.9
Ga 0.394 0.406 0.516
Ga 0.726 0.527 0.695
Sb 0.939 0.202 0.282
Sb 0.007 0.002 0.641
Sb 0.814 0.236 0.972
Sb 0.459 0.714 0.251
Sb 0.331 0.735 0.949
F 0.135 0.388 0.992
F 0.603 0.914 0.877
F 0.226 0.180 0.502
F 0.648 0.583 0.988
F 0.129 0.861 0.289
F 0.873 0.374 0.809
F 0.464 0.866 0.093
F 0.723 0.332 0.429
F 0.688 0.369 0.207
F 0.264 0.529 0.389
F 0.618 0.038 0.315
F 0.420 0.593 0.796
F 0.208 0.569 0.175
F 0.962 0.099 0.122
F 0.093 0.075 0.900
F 0.565 0.618 0.562
F 0.982 0.870 0.512
F 0.392 0.933 0.658
F 0.050 0.463 0.602
F 0.921 0.738 0.724
F 0.532 0.313 0.655
Ga has 6 F at 1.87–1.94 Å; Sb has 4 F at 1.90–2.21 Å.

The relaxation of S16 on the coarser k-mesh, printed by the script:
step   energy/eV  volume/Å³  force/(eV/Å)  pressure/GPa  cycles
   1  -279.89462    421.389        0.7561         1.955      21
   2  -279.90584    413.015        0.7766         2.396      12
   3  -279.99351    412.879        0.1103        -0.003      11
   4  -279.98128    416.177        0.1677        -0.482      15
   5   -280.0012    414.929        0.0383        -0.072      13

VASP's OSZICAR for S16, on the final 5×3×2 k-mesh:
       N       E                     dE             d eps       ncg     rms          rms(c)
DAV:   1    -0.280046435354E+03   -0.28005E+03   -0.53911E+00  9480   0.313E+01    0.260E+00
DAV:   2    -0.279991007474E+03    0.55428E-01   -0.88518E-01  9880   0.146E+01    0.122E+00
DAV:   3    -0.280001889554E+03   -0.10882E-01   -0.24058E-01  9980   0.559E+00    0.103E+00
DAV:   4    -0.280006515055E+03   -0.46255E-02   -0.54480E-02 10080   0.203E+00    0.114E+00
DAV:   5    -0.280007992944E+03   -0.14779E-02   -0.14986E-02 10220   0.853E-01    0.165E+00
DAV:   6    -0.280008470816E+03   -0.47787E-03   -0.16064E-02  9840   0.170E+00    0.849E-01
DAV:   7    -0.280008698554E+03   -0.22774E-03   -0.64620E-03 10170   0.578E-01    0.857E-01
DAV:   8    -0.280008763306E+03   -0.64752E-04   -0.28882E-03  9550   0.335E-01    0.844E-01
DAV:   9    -0.280008709729E+03    0.53576E-04   -0.15105E-03  8850   0.199E-01    0.771E-01
DAV:  10    -0.280008308518E+03    0.40121E-03   -0.11761E-03  8850   0.245E-01    0.470E-01
DAV:  11    -0.280007807953E+03    0.50057E-03   -0.93791E-04  9000   0.247E-01    0.189E-01
DAV:  12    -0.280007850808E+03   -0.42855E-04   -0.57013E-04  9070   0.127E-01    0.244E-01
DAV:  13    -0.280007888617E+03   -0.37808E-04   -0.24419E-04  7440   0.690E-02    0.307E-01
DAV:  14    -0.280007922849E+03   -0.34233E-04   -0.12078E-04  6730   0.641E-02    0.356E-01
DAV:  15    -0.280007833370E+03    0.89479E-04   -0.75726E-05  5580   0.582E-02    0.324E-01
DAV:  16    -0.280007663559E+03    0.16981E-03   -0.72524E-05  5770   0.711E-02    0.238E-01
DAV:  17    -0.280007596039E+03    0.67520E-04   -0.46524E-05  5560   0.530E-02    0.210E-01
DAV:  18    -0.280007545696E+03    0.50343E-04   -0.30150E-05  5320   0.439E-02    0.190E-01
DAV:  19    -0.280007496193E+03    0.49503E-04   -0.22014E-05  5200   0.376E-02    0.169E-01
DAV:  20    -0.280007427592E+03    0.68601E-04   -0.16855E-05  5080   0.447E-02    0.133E-01
DAV:  21    -0.280007363197E+03    0.64395E-04   -0.13842E-05  5080   0.332E-02    0.100E-01
DAV:  22    -0.280007317042E+03    0.46155E-04   -0.10023E-05  4960   0.392E-02    0.772E-02
DAV:  23    -0.280007283537E+03    0.33505E-04   -0.72144E-06  4870   0.321E-02    0.613E-02
DAV:  24    -0.280007236471E+03    0.47066E-04   -0.64582E-06  4680   0.349E-02    0.348E-02
DAV:  25    -0.280007215862E+03    0.20609E-04   -0.39798E-06  4480   0.333E-02    0.227E-02
DAV:  26    -0.280007213141E+03    0.27209E-05   -0.34407E-06  4480   0.316E-02
   1 F= -.28000721E+03 E0= -.28000721E+03  d E =-.666335E-23

S17, as DFT relaxed it:
P1; a 4.655, b 7.765, c 11.703, α 84.9, β 79.4, γ 83.4
Ga 0.233 0.612 0.449
Ga 0.916 0.759 0.260
Sb 0.355 0.014 0.010
Sb 0.840 0.509 0.989
Sb 0.414 0.885 0.690
Sb 0.792 0.353 0.697
Sb 0.558 0.211 0.327
F 0.386 0.073 0.830
F 0.650 0.580 0.758
F 0.773 0.296 0.876
F 0.966 0.965 0.996
F 0.715 0.979 0.234
F 0.132 0.546 0.306
F 0.579 0.685 0.358
F 0.431 0.476 0.044
F 0.187 0.395 0.710
F 0.251 0.838 0.165
F 0.921 0.302 0.093
F 0.526 0.793 0.949
F 0.439 0.388 0.465
F 0.897 0.528 0.539
F 0.304 0.712 0.579
F 0.479 0.044 0.456
F 0.954 0.204 0.357
F 0.029 0.824 0.398
F 0.124 0.776 0.800
F 0.805 0.646 0.140
F 0.083 0.048 0.655
Ga has 6 F at 1.87–1.94 Å; Sb has 4 F at 1.90–2.29 Å.

The relaxation of S17 on the coarser k-mesh, printed by the script:
step   energy/eV  volume/Å³  force/(eV/Å)  pressure/GPa  cycles
   1  -279.88578    417.507        0.7612         1.983      22
   2  -279.89282     409.21        0.7658         2.508      12
   3   -279.9771    411.547        0.0928        -0.109      14
   4  -279.97856    412.286        0.0713        -0.074      12
   5  -279.98332    412.055          0.03        -0.026      12

VASP's OSZICAR for S17, on the final 5×3×2 k-mesh:
       N       E                     dE             d eps       ncg     rms          rms(c)
DAV:   1    -0.280031491346E+03   -0.28003E+03   -0.55146E+00  9410   0.322E+01    0.272E+00
DAV:   2    -0.279966052884E+03    0.65438E-01   -0.85467E-01  9990   0.145E+01    0.123E+00
DAV:   3    -0.279977436749E+03   -0.11384E-01   -0.23435E-01 10170   0.575E+00    0.106E+00
DAV:   4    -0.279981428640E+03   -0.39919E-02   -0.46722E-02 10140   0.166E+00    0.122E+00
DAV:   5    -0.279982562759E+03   -0.11341E-02   -0.12380E-02 10200   0.775E-01    0.180E+00
DAV:   6    -0.279983242531E+03   -0.67977E-03   -0.17185E-02  9820   0.176E+00    0.797E-01
DAV:   7    -0.279983415077E+03   -0.17255E-03   -0.76497E-03 10240   0.604E-01    0.736E-01
DAV:   8    -0.279983440758E+03   -0.25680E-04   -0.29289E-03  9810   0.304E-01    0.743E-01
DAV:   9    -0.279983319405E+03    0.12135E-03   -0.16022E-03  8800   0.226E-01    0.665E-01
DAV:  10    -0.279982730338E+03    0.58907E-03   -0.13454E-03  9120   0.322E-01    0.336E-01
DAV:  11    -0.279982259090E+03    0.47125E-03   -0.10194E-03  8690   0.284E-01    0.138E-01
DAV:  12    -0.279982321912E+03   -0.62822E-04   -0.62834E-04  8970   0.137E-01    0.198E-01
DAV:  13    -0.279982262387E+03    0.59524E-04   -0.32454E-04  7950   0.785E-02    0.202E-01
DAV:  14    -0.279982160755E+03    0.10163E-03   -0.17749E-04  7250   0.832E-02    0.167E-01
DAV:  15    -0.279981961666E+03    0.19909E-03   -0.14912E-04  6840   0.858E-02    0.751E-02
DAV:  16    -0.279981764271E+03    0.19740E-03   -0.11442E-04  6630   0.785E-02    0.226E-02
DAV:  17    -0.279981773294E+03   -0.90229E-05   -0.60561E-05  6240   0.477E-02    0.647E-03
DAV:  18    -0.279981775225E+03   -0.19309E-05   -0.30299E-05  5470   0.399E-02
   1 F= -.27998178E+03 E0= -.27998178E+03  d E =-.921089E-32

S19, as DFT relaxed it:
P1; a 4.853, b 7.182, c 11.753, α 87.8, β 87.9, γ 86.3
Ga 0.149 0.515 0.552
Ga 0.041 0.230 0.733
Sb 0.295 0.041 0.039
Sb 0.797 0.543 0.984
Sb 0.231 0.098 0.359
Sb 0.672 0.600 0.295
Sb 0.575 0.850 0.666
F 0.152 0.960 0.206
F 0.406 0.245 0.240
F 0.560 0.675 0.121
F 0.974 0.215 0.056
F 0.765 0.056 0.754
F 0.311 0.407 0.688
F 0.877 0.346 0.598
F 0.573 0.730 0.897
F 0.019 0.573 0.211
F 0.238 0.128 0.857
F 0.039 0.862 0.997
F 0.476 0.392 0.996
F 0.438 0.674 0.524
F 0.890 0.249 0.339
F 0.332 0.337 0.457
F 0.715 0.981 0.534
F 0.978 0.704 0.649
F 0.239 0.057 0.637
F 0.671 0.872 0.300
F 0.836 0.406 0.819
F 0.962 0.627 0.428
Ga has 6 F at 1.86–1.94 Å; Sb has 4 or 5 F at 1.91–2.27 Å.

The relaxation of S19 on the coarser k-mesh, printed by the script:
step   energy/eV  volume/Å³  force/(eV/Å)  pressure/GPa  cycles
   1  -279.94583    415.062        0.7646         1.974      25
   2  -279.95161    406.813        0.7853         2.539      12
   3  -280.04317    408.768        0.0947         0.097      11
   4  -280.04412    409.901        0.0594        -0.052      11
   5  -280.04672    409.532        0.0274         -0.09      13
   6   -280.0467    408.235        0.0369         0.016      13

VASP's OSZICAR for S19, on the final 5×3×2 k-mesh:
       N       E                     dE             d eps       ncg     rms          rms(c)
DAV:   1    -0.280107541122E+03   -0.28011E+03   -0.54759E+00  9480   0.310E+01    0.266E+00
DAV:   2    -0.280040959727E+03    0.66581E-01   -0.85316E-01  9980   0.139E+01    0.119E+00
DAV:   3    -0.280052004385E+03   -0.11045E-01   -0.22461E-01 10240   0.531E+00    0.102E+00
DAV:   4    -0.280055436340E+03   -0.34320E-02   -0.40001E-02 10130   0.142E+00    0.119E+00
DAV:   5    -0.280056274347E+03   -0.83801E-03   -0.11878E-02 10240   0.606E-01    0.175E+00
DAV:   6    -0.280057104593E+03   -0.83025E-03   -0.13658E-02 10180   0.103E+00    0.753E-01
DAV:   7    -0.280057287845E+03   -0.18325E-03   -0.57601E-03 10240   0.492E-01    0.678E-01
DAV:   8    -0.280057368780E+03   -0.80935E-04   -0.27663E-03  9920   0.256E-01    0.715E-01
DAV:   9    -0.280057343183E+03    0.25597E-04   -0.15136E-03  8790   0.172E-01    0.652E-01
DAV:  10    -0.280057114222E+03    0.22896E-03   -0.10650E-03  8680   0.144E-01    0.507E-01
DAV:  11    -0.280056519731E+03    0.59449E-03   -0.90819E-04  8420   0.171E-01    0.152E-01
DAV:  12    -0.280056519309E+03    0.42209E-06   -0.53244E-04  9580   0.105E-01    0.189E-01
DAV:  13    -0.280056482800E+03    0.36510E-04   -0.28342E-04  7280   0.621E-02    0.209E-01
DAV:  14    -0.280056413738E+03    0.69062E-04   -0.17643E-04  6940   0.621E-02    0.193E-01
DAV:  15    -0.280056288356E+03    0.12538E-03   -0.12046E-04  6190   0.490E-02    0.143E-01
DAV:  16    -0.280056102193E+03    0.18616E-03   -0.96878E-05  5950   0.511E-02    0.501E-02
DAV:  17    -0.280056035490E+03    0.66703E-04   -0.63194E-05  5780   0.419E-02    0.294E-02
DAV:  18    -0.280056019054E+03    0.16435E-04   -0.33707E-05  5470   0.405E-02    0.355E-02
DAV:  19    -0.280056025843E+03   -0.67889E-05   -0.17854E-05  5260   0.307E-02
   1 F= -.28005603E+03 E0= -.28005603E+03  d E =-.839321E-17

S26, as DFT relaxed it:
P1; a 4.697, b 7.482, c 11.579, α 93.3, β 92.9, γ 93.1
Ga 0.001 0.479 0.560
Ga 0.050 0.209 0.736
Sb 0.394 0.071 0.028
Sb 0.888 0.552 0.988
Sb 0.257 0.100 0.353
Sb 0.626 0.621 0.280
Sb 0.490 0.829 0.675
F 0.275 0.956 0.187
F 0.387 0.287 0.253
F 0.707 0.733 0.114
F 0.052 0.197 0.047
F 0.814 0.004 0.763
F 0.250 0.423 0.690
F 0.800 0.272 0.610
F 0.644 0.679 0.886
F 0.909 0.472 0.218
F 0.321 0.153 0.851
F 0.154 0.865 0.962
F 0.541 0.413 0.025
F 0.249 0.674 0.532
F 0.733 0.502 0.437
F 0.212 0.335 0.461
F 0.679 0.904 0.542
F 0.808 0.633 0.662
F 0.251 0.064 0.631
F 0.864 0.131 0.309
F 0.855 0.353 0.841
F 0.941 0.786 0.337
Ga has 6 F at 1.87–1.94 Å; Sb has 4 or 5 F at 1.91–2.20 Å.

The relaxation of S26 on the coarser k-mesh, printed by the script:
step   energy/eV  volume/Å³  force/(eV/Å)  pressure/GPa  cycles
   1  -279.94948     413.69         0.748         1.988      29
   2  -279.96051    405.463         0.765         2.491      12
   3  -280.04797    403.712        0.0939         0.033      12
   4  -280.04957    408.472         0.108        -0.322      12
   5  -280.06038    405.887        0.0267         0.038      12
   6  -280.06021    404.347        0.0428         0.053      12
   7  -280.06156    405.034        0.0163         0.013      14

VASP's OSZICAR for S26, on the final 5×3×2 k-mesh:
       N       E                     dE             d eps       ncg     rms          rms(c)
DAV:   1    -0.280123044310E+03   -0.28012E+03   -0.55889E+00  9390   0.317E+01    0.271E+00
DAV:   2    -0.280051741208E+03    0.71303E-01   -0.92149E-01  9720   0.147E+01    0.120E+00
DAV:   3    -0.280064249277E+03   -0.12508E-01   -0.24011E-01 10230   0.551E+00    0.103E+00
DAV:   4    -0.280068131578E+03   -0.38823E-02   -0.43074E-02 10090   0.159E+00    0.120E+00
DAV:   5    -0.280069141593E+03   -0.10100E-02   -0.12148E-02 10240   0.703E-01    0.176E+00
DAV:   6    -0.280069785603E+03   -0.64401E-03   -0.14941E-02  9920   0.148E+00    0.773E-01
DAV:   7    -0.280069966955E+03   -0.18135E-03   -0.67094E-03 10240   0.578E-01    0.701E-01
DAV:   8    -0.280070003628E+03   -0.36673E-04   -0.29483E-03  9720   0.298E-01    0.711E-01
DAV:   9    -0.280069891147E+03    0.11248E-03   -0.16919E-03  8920   0.231E-01    0.599E-01
DAV:  10    -0.280069671389E+03    0.21976E-03   -0.11753E-03  8780   0.189E-01    0.474E-01
DAV:  11    -0.280069122855E+03    0.54853E-03   -0.92610E-04  8440   0.235E-01    0.173E-01
DAV:  12    -0.280069104916E+03    0.17939E-04   -0.55841E-04  8850   0.123E-01    0.193E-01
DAV:  13    -0.280069051418E+03    0.53498E-04   -0.31577E-04  7870   0.834E-02    0.198E-01
DAV:  14    -0.280068874381E+03    0.17704E-03   -0.22179E-04  7180   0.794E-02    0.120E-01
DAV:  15    -0.280068767592E+03    0.10679E-03   -0.13905E-04  6310   0.590E-02    0.800E-02
DAV:  16    -0.280068690338E+03    0.77254E-04   -0.89082E-05  6080   0.546E-02    0.534E-02
DAV:  17    -0.280068633514E+03    0.56824E-04   -0.57207E-05  5710   0.427E-02    0.395E-02
DAV:  18    -0.280068622999E+03    0.10515E-04   -0.30091E-05  5410   0.431E-02    0.465E-02
DAV:  19    -0.280068624094E+03   -0.10952E-05   -0.16426E-05  5080   0.317E-02
   1 F= -.28006862E+03 E0= -.28006862E+03  d E =-.226642E-16

S224, as DFT relaxed it:
P1; a 4.695, b 8.625, c 10.359, α 75.8, β 79.1, γ 80.4
Ga 0.123 0.693 0.347
Ga 0.624 0.934 0.126
Sb 0.580 0.398 0.587
Sb 0.304 0.301 0.253
Sb 0.116 0.145 0.854
Sb 0.955 0.592 0.927
Sb 0.506 0.888 0.590
F 0.898 0.388 0.860
F 0.368 0.572 0.667
F 0.121 0.881 0.696
F 0.530 0.037 0.714
F 0.342 0.062 0.225
F 0.419 0.508 0.415
F 0.850 0.602 0.492
F 0.149 0.341 0.083
F 0.844 0.863 0.274
F 0.437 0.271 0.839
F 0.880 0.819 0.012
F 0.183 0.318 0.628
F 0.233 0.813 0.451
F 0.628 0.528 0.062
F 0.417 0.758 0.203
F 0.822 0.117 0.054
F 0.922 0.257 0.352
F 0.656 0.703 0.815
F 0.059 0.550 0.247
F 0.371 0.994 0.989
F 0.388 0.098 0.474
Ga has 6 F at 1.85–2.01 Å; Sb has 3 or 4 F at 1.92–2.29 Å.

The relaxation of S224 on the coarser k-mesh, printed by the script:
step   energy/eV  volume/Å³  force/(eV/Å)  pressure/GPa  cycles
   1  -279.89971    401.009        0.7415         2.064      19
   2  -279.90614    393.039        0.7547         2.612      13
   3  -280.00354     394.81        0.1362         0.047      15
   4  -280.00671    396.062        0.0755        -0.128      12
   5  -280.00952    395.456        0.0456         0.033      10
   6  -280.01029    396.006        0.0347        -0.124      13

VASP's OSZICAR for S224, on the final 5×3×3 k-mesh:
       N       E                     dE             d eps       ncg     rms          rms(c)
DAV:   1    -0.280057952883E+03   -0.28006E+03   -0.55142E+00 13340   0.320E+01    0.266E+00
DAV:   2    -0.279993122439E+03    0.64830E-01   -0.88017E-01 14180   0.144E+01    0.120E+00
DAV:   3    -0.280004164619E+03   -0.11042E-01   -0.23099E-01 14590   0.568E+00    0.102E+00
DAV:   4    -0.280007915535E+03   -0.37509E-02   -0.46085E-02 14610   0.175E+00    0.117E+00
DAV:   5    -0.280009026333E+03   -0.11108E-02   -0.12733E-02 14700   0.717E-01    0.167E+00
DAV:   6    -0.280009764409E+03   -0.73808E-03   -0.14112E-02 14250   0.138E+00    0.862E-01
DAV:   7    -0.280009926265E+03   -0.16186E-03   -0.57982E-03 14360   0.558E-01    0.786E-01
DAV:   8    -0.280010009648E+03   -0.83383E-04   -0.30406E-03 14120   0.322E-01    0.755E-01
DAV:   9    -0.280010037517E+03   -0.27869E-04   -0.14935E-03 13180   0.182E-01    0.740E-01
DAV:  10    -0.280009864091E+03    0.17343E-03   -0.10796E-03 12630   0.161E-01    0.579E-01
DAV:  11    -0.280009164485E+03    0.69961E-03   -0.10523E-03 12100   0.262E-01    0.134E-01
DAV:  12    -0.280009316874E+03   -0.15239E-03   -0.54789E-04 12650   0.136E-01    0.267E-01
DAV:  13    -0.280009311528E+03    0.53460E-05   -0.26876E-04 11880   0.663E-02    0.312E-01
DAV:  14    -0.280009345654E+03   -0.34126E-04   -0.13494E-04 10780   0.665E-02    0.355E-01
DAV:  15    -0.280009227610E+03    0.11804E-03   -0.85038E-05  8450   0.652E-02    0.308E-01
DAV:  16    -0.280008910204E+03    0.31741E-03   -0.10604E-04  9350   0.840E-02    0.124E-01
DAV:  17    -0.280008815784E+03    0.94420E-04   -0.62279E-05  8590   0.516E-02    0.804E-02
DAV:  18    -0.280008605078E+03    0.21071E-03   -0.71168E-05  8580   0.676E-02    0.229E-02
DAV:  19    -0.280008521455E+03    0.83623E-04   -0.40148E-05  7890   0.526E-02    0.604E-02
DAV:  20    -0.280008502858E+03    0.18597E-04   -0.27501E-05  7510   0.471E-02    0.571E-02
DAV:  21    -0.280008521237E+03   -0.18379E-04   -0.12660E-05  7190   0.451E-02    0.422E-02
DAV:  22    -0.280008559776E+03   -0.38539E-04   -0.50681E-06  6470   0.371E-02    0.186E-02
DAV:  23    -0.280008577780E+03   -0.18004E-04   -0.40990E-06  6440   0.360E-02    0.571E-03
DAV:  24    -0.280008589833E+03   -0.12053E-04   -0.33707E-06  6440   0.312E-02    0.279E-03
DAV:  25    -0.280008593883E+03   -0.40500E-05   -0.29262E-06  6440   0.298E-02
   1 F= -.28000859E+03 E0= -.28000859E+03  d E =-.726333E-31

S857, as DFT relaxed it:
C2; a 17.131, b 4.795, c 9.565, α 90.0, β 90.8, γ 90.0
Ga 4c 0.716 0.190 0.125
Sb 4c 0.572 0.740 0.338
Sb 2a 0.000 0.763 0.000
Sb 4c 0.681 0.254 0.638
F 4c 0.619 0.020 0.750
F 4c 0.520 0.565 0.870
F 4c 0.620 0.347 0.061
F 4c 0.963 0.597 0.734
F 4c 0.649 0.926 0.467
F 4c 0.785 0.869 0.703
F 4c 0.664 0.868 0.196
F 4c 0.813 0.011 0.188
F 4c 0.914 0.944 0.423
F 2b 0.000 0.384 0.500
F 4c 0.728 0.991 0.955
Ga has 6 F at 1.86–1.95 Å; Sb has 3 or 4 F at 1.89–2.20 Å.

The relaxation of S857 on the coarser k-mesh, printed by the script:
step   energy/eV  volume/Å³  force/(eV/Å)  pressure/GPa  cycles
   1  -279.71357    400.966        0.7799         1.976      24
   2  -279.73232    392.999        0.7679         2.508      11
   3  -279.82159    393.416        0.0997         0.002      12
   4  -279.82056    393.698        0.0629        -0.147      12
   5  -279.82807    392.866        0.0385         0.048      12

VASP's OSZICAR for S857, on the final 5×3×3 k-mesh:
       N       E                     dE             d eps       ncg     rms          rms(c)
DAV:   1    -0.279881040471E+03   -0.27988E+03   -0.54531E+00 13500   0.320E+01    0.269E+00
DAV:   2    -0.279811999455E+03    0.69041E-01   -0.84642E-01 14230   0.146E+01    0.118E+00
DAV:   3    -0.279823535697E+03   -0.11536E-01   -0.22869E-01 14720   0.542E+00    0.102E+00
DAV:   4    -0.279826934159E+03   -0.33985E-02   -0.40523E-02 14610   0.149E+00    0.118E+00
DAV:   5    -0.279827783066E+03   -0.84891E-03   -0.11881E-02 14720   0.627E-01    0.170E+00
DAV:   6    -0.279828721231E+03   -0.93816E-03   -0.12900E-02 14720   0.956E-01    0.768E-01
DAV:   7    -0.279828913955E+03   -0.19272E-03   -0.56758E-03 14720   0.494E-01    0.678E-01
DAV:   8    -0.279828988136E+03   -0.74181E-04   -0.27739E-03 14260   0.294E-01    0.680E-01
DAV:   9    -0.279829020852E+03   -0.32717E-04   -0.14463E-03 13300   0.156E-01    0.651E-01
DAV:  10    -0.279828813136E+03    0.20772E-03   -0.10627E-03 11920   0.140E-01    0.485E-01
DAV:  11    -0.279828274424E+03    0.53871E-03   -0.89156E-04 12340   0.174E-01    0.136E-01
DAV:  12    -0.279828349542E+03   -0.75118E-04   -0.47947E-04 12830   0.106E-01    0.221E-01
DAV:  13    -0.279828261138E+03    0.88403E-04   -0.27724E-04 10920   0.692E-02    0.203E-01
DAV:  14    -0.279828075560E+03    0.18558E-03   -0.20958E-04 10790   0.721E-02    0.113E-01
DAV:  15    -0.279827929254E+03    0.14631E-03   -0.14406E-04 10050   0.517E-02    0.512E-02
DAV:  16    -0.279827893927E+03    0.35327E-04   -0.81035E-05  9420   0.561E-02    0.486E-02
DAV:  17    -0.279827863606E+03    0.30321E-04   -0.45081E-05  8180   0.388E-02    0.490E-02
DAV:  18    -0.279827846730E+03    0.16876E-04   -0.23732E-05  7550   0.410E-02    0.479E-02
DAV:  19    -0.279827846229E+03    0.50068E-06   -0.13231E-05  7340   0.309E-02
   1 F= -.27982785E+03 E0= -.27982785E+03  d E =-.725383E-28

Sb, as DFT relaxed it:
R-3m; a 4.335, b 4.335, c 11.390, α 90.0, β 90.0, γ 120.0
Sb 6c 0.000 0.000 0.733
Sb has 6 neighbours at 2.92–3.39 Å.

The relaxation of Sb on the coarser k-mesh, printed by the script:
step  energy/eV  volume/Å³  force/(eV/Å)  pressure/GPa  cycles
   1  -50.66939     62.534        0.0148        -0.148      10
   2  -50.66781      61.29        0.0093         0.607       9
   3  -50.66974     62.091        0.0198         0.028      12
   4  -50.65964     62.091         0.086        -0.042      10
   5  -50.65835     60.854        0.0974         0.698       9
   6  -50.66031     61.625        0.0182         0.096      10
   7  -50.66063     61.627        0.0001         0.216       9
   8  -50.66037     61.971        0.0112        -0.228      13
   9  -50.66061     61.793        0.0005        -0.081      10

VASP's OSZICAR for Sb, on the final 9×11×9 k-mesh:
       N       E                     dE             d eps       ncg     rms          rms(c)
DAV:   1    -0.506499846395E+02   -0.50650E+02   -0.65713E-01 42632   0.145E+01    0.457E-01
DAV:   2    -0.506576911197E+02   -0.77065E-02   -0.39731E-02 47916   0.230E+00    0.373E-01
DAV:   3    -0.506608853613E+02   -0.31942E-02   -0.52453E-03 42016   0.774E-01    0.585E-02
DAV:   4    -0.506609696125E+02   -0.84251E-04   -0.60408E-04 47612   0.326E-01    0.390E-02
DAV:   5    -0.506609642419E+02    0.53706E-05   -0.88215E-05 46548   0.212E-01    0.809E-03
DAV:   6    -0.506609698585E+02   -0.56166E-05   -0.45723E-06 26668   0.535E-02    0.606E-03
DAV:   7    -0.506609671175E+02    0.27410E-05   -0.19093E-06 26720   0.253E-02    0.192E-03
DAV:   8    -0.506609680657E+02   -0.94823E-06   -0.31461E-07 20300   0.292E-02    0.783E-04
DAV:   9    -0.506609679885E+02    0.77173E-07   -0.19414E-07 18544   0.116E-02
   1 F= -.50660968E+02 E0= -.50660613E+02  d E =-.710953E-03
